# The study of a defect in HSE06 for S1: Ga3CoCl6

Its self-consistent runs, the preliminary ones and those for corrections included. Energies and band edges depend on the cutoff and k-points, and different programs and functionals share no zero. A gap that is reported also takes in k-points off these meshes
| Program | Functional | Cutoff (eV) | Cell | Å³/atom | k-points | Energy (eV) | Band edges on its mesh (eV) | Pressure (GPa) | Largest force (eV/Å) |
| --- | --- | --- | --- | --- | --- | --- | --- | --- | --- |
| Our DFT code | r2scan+rvv10 | 500 | Co1Ga3Cl6 | 21.218 | 12 | −23005.64184 | 4.8809 6.9777 | −0.077 | 0.0415 |
| Our DFT code | r2scan+rvv10 | 500 | Co1Ga3Cl6 | 21.204 | 12 | −23005.64199 | 4.8862 6.9909 | 0.003 | 0.0071 |
| Our DFT code | r2scan+rvv10 | 500 | Co1Ga3Cl6 | 21.204 | 34 | −23005.64203 | 4.9080 6.9688 | 0.003 | 0.0071 |
| Our DFT code | r2scan (the frozen core as stored) | 500 | Co1Ga3Cl6 | 21.204 | 12 | −23013.85934 | 4.8939 7.0024 | 0.903 | 0.0291 |
| Our DFT code | r2scan (the frozen core as stored) | 500 | Co1Ga3Cl6 | 21.204 | 34 | −23013.85938 | 4.9153 6.9805 | 0.903 | 0.0291 |
| Our DFT code | r2scan (the frozen core as stored) | 500 | Co1Ga3Cl6 | 21.204 | 34 | −23013.85938 | 4.9153 6.9805 |  |  |
| Our DFT code | hse06 (the frozen core as stored) | 500 | Co1Ga3Cl6 | 21.204 | 12 | −22964.41512 | 4.1080 7.4999 |  |  |
| Our DFT code | r2scan (the frozen core as stored) | 500 | Co1Ga3Cl6 | 21.204 | 19 | −23013.85936 | 4.9092 7.0099 | 0.903 | 0.0291 |
| VASP | r2scan | 330 | Co1Ga3Cl6 | 21.204 | 19 | −94.07141 |  | 0.855 | 0.0266 |
| VASP | r2scan+rvv10 | 330 | Co1Ga3Cl6 | 21.204 | 19 | −91.44066 |  | −0.037 | 0.0194 |
| Our DFT code | r2scan | 500 | Co1Ga3Cl6 | 21.204 | 12 | −23013.86236 | 4.9004 7.0100 | 0.932 | 0.0261 |
| Our DFT code | r2scan | 500 | Co1Ga3Cl6 | 21.204 | 34 | −23013.86241 | 4.9219 6.9880 | 0.932 | 0.0261 |
| Our DFT code | r2scan | 500 | Co1Ga3Cl6 | 21.204 | 12 | −23013.86236 | 4.9004 7.0100 |  |  |
| Our DFT code | r2scan | 500 | Co1Ga3Cl6 | 21.204 | 19 | −23013.86238 | 4.9157 7.0174 |  |  |

Its other runs
| Program | Run | Functional | Cutoff or basis | Atoms | k-mesh | Charge | Energy (eV) | Levels round the gap (eV) |
| --- | --- | --- | --- | --- | --- | --- | --- | --- |
| VASP | supercell | pbesol | 300 eV | 50 | one point |  | −193.40820 | 2.043 2.057 3.710 3.761 |
| VASP | supercell | pbesol | 300 eV | 49 | one point | +1 | −191.83590 | 1.925 1.935 3.391 3.454 |
| VASP | supercell | pbesol | 300 eV | 49 | one point | +1 | −191.65685 | 1.935 1.952 3.209 3.443 |
| VASP | supercell | pbesol | 300 eV | 49 | one point | +1 | −191.83659 | 1.919 1.933 3.389 3.458 |
| VASP | supercell | pbesol | 300 eV | 49 | one point | +1 | −191.83597 | 1.924 1.940 3.383 3.453 |
| VASP | supercell | pbesol | 300 eV | 49 | one point | +3 | −195.37431 | 1.636 1.643 1.654 3.255 |
| VASP | supercell | pbesol | 300 eV | 49 | one point | +3 | −195.37308 | 1.630 1.636 1.648 3.257 |
| VASP | supercell | pbesol | 300 eV | 49 | one point | +3 | −195.37238 | 1.632 1.637 1.650 3.253 |
| VASP | supercell | pbesol | 300 eV | 49 | one point | -1 | −185.98395 | 2.157 2.275 3.530 3.555 |
| VASP | supercell | pbesol | 300 eV | 49 | one point | -1 | −185.98402 | 2.154 2.270 3.530 3.555 |
| VASP | supercell | pbesol | 300 eV | 49 | one point | -1 | −185.98390 | 2.155 2.270 3.528 3.556 |
| VASP | supercell | pbesol | 300 eV | 49 | one point |  | −188.49831 | 1.943 3.289 3.502 3.595; 2.088 2.115 3.570 3.660 |
| VASP | supercell | pbesol | 300 eV | 49 | one point |  | −188.49336 | 1.881 2.696 3.338 3.587; 1.969 1.985 3.162 3.560 |
| VASP | supercell | pbesol | 300 eV | 49 | one point |  | −188.49638 | 1.941 3.284 3.502 3.596; 2.081 2.118 3.565 3.663 |
| VASP | supercell | pbesol | 300 eV | 49 | one point | +2 | −193.74603 | 1.714 1.740 3.331 3.379; 1.823 1.842 1.894 3.385 |
| VASP | supercell | pbesol | 300 eV | 49 | one point | +2 | −193.74569 | 1.715 1.744 3.334 3.382; 1.824 1.844 1.897 3.388 |
| VASP | supercell | r2scan+rvv10 | 330 eV | 50 | one point |  | −457.25198 | 2.511 2.524 4.653 4.700 |
| VASP | supercell | r2scan+rvv10 | 330 eV | 49 | one point | +1 | −452.03055 | 2.400 2.417 4.322 4.386 |
| VASP | supercell | r2scan+rvv10 | 330 eV | 49 | one point | -1 | −444.83650 | 2.647 2.957 4.463 4.489 |
| VASP | supercell | r2scan+rvv10 | 330 eV | 49 | one point |  | −447.93763 | 2.429 3.896 4.277 4.499; 2.743 2.774 4.520 4.676 |
| VASP | supercell | pbesol | 300 eV | 50 | one point |  | −193.40800 | 2.041 2.055 3.710 3.760 |
| VASP | supercell | hse06 | 330 eV | 49 | one point | +1 | −220.66706 | 1.510 1.564 4.861 4.933 |
| VASP | supercell | hse06 | 330 eV | 50 | one point |  | −222.13536 | 1.654 1.676 5.198 5.242 |
| VASP | supercell | hse06 | 330 eV | 49 | one point |  | −216.61615 | 1.540 3.550 4.596 4.895; 1.918 2.034 5.038 5.202 |
| VASP | supercell | hse06 | 330 eV | 49 | one point | -1 | −213.17876 | 1.654 2.761 4.953 5.019 |
